# Powder patterns and thermal motion: Mg3TeI10, polymorph S5

DFT here is VASP in r²SCAN+rVV10.

The nominal charges in Mg3TeI10 are Mg +2, Te +4 and I -1.

Conventional cell of polymorph S5 at 300 K, from DFT's static cell and the learned potential's expansion by zero-point and thermal motion together
| Space group | a (Å) | b | c | α (°) | β | γ |
| --- | --- | --- | --- | --- | --- | --- |
| P1 | 7.277 | 11.129 | 14.136 | 96.5 | 94.9 | 109.1 |

Its highest X-ray peaks from 2θ = 3.1° to 70°, simulated for a wavelength of 1.5406 Å and lines 0.12° wide, each given by the reflection that adds the most at its top, and how far the learned potential's own cell would shift that
| h k l | d (Å) | 2θ (°) | Peak's height (highest = 100) | Shift in 2θ (°) |
| --- | --- | --- | --- | --- |
| 0 0 4 | 3.481 | 25.57 | 35 | 0.33 |
| 1 −3 2 | 3.339 | 26.68 | 66 | 0.23 |
| −1 3 2 | 3.109 | 28.69 | 100 | 0.28 |
| 3 1 −1 | 2.102 | 43.00 | 39 | 0.37 |
| 1 −3 6 | 2.037 | 44.44 | 27 | 0.51 |
| 3 1 −5 | 1.799 | 50.70 | 25 | 0.51 |

Mean square displacements in S5 at 300 K, in the learned potential (Å²)
| Mg | Te | I |
| --- | --- | --- |
| 0.0228 | 0.0201 | 0.0232 |

Limits and warnings
Texture, absorption, anomalous scattering and diffuse scattering are left out.
With the force constants interpolated between the supercell's own wave vectors, S5 has imaginary modes down to 0.19i THz, which are left out of any sum that meets them. At q = (0, 0, 1/2) in the conventional cell's reciprocal axes, interpolation gives 0.19i THz, and a supercell that holds that wave vector gives 0.33 THz. So that mode is an artefact of the interpolation.
In S5 45% of the rms force at 600 K isn't harmonic, so its values at that temperature and above are rough.
No separate long-range electric term is added to the phonons, so the splitting of longitudinal from transverse optical modes is missing at Γ and rough near it.




Further known sources of error: the form of the fit or interpolation.